# Inelastic neutron scattering: LiAgH2O2, polymorph F2

The nominal charges in LiAgH2O2 are Li +1, Ag +1, H +1 and O -2.

Inelastic neutron scattering of polymorph F2: peaks of a powder's coherent one-phonon spectrum at 20 K, from the learned potential's phonons, averaged over Q from 2 to 10 1/Å
Polymorph F2 is an ensemble of orderings, and the values are those of ordering F2-1 (P1, 48 atoms) alone. It stands for 73% of the weight at 300 K, which is its own and that of any other orderings that weren't calculated and are assigned to it. It is periodic, so disorder among the sites isn't included.
A peak is a bin, 1.29 meV wide, that stands over three combined standard errors above the dip between it and any higher one. The search starts after the first bin that lies wholly above 0.1 THz, and at most the ten highest are listed.
| Energy (meV) | THz | S (fm² per meV and atom) | Standard error of S over ten batches of directions |
| --- | --- | --- | --- |
| 9.7 | 2.34 | 0.1224 | ±0.0036 |
| 17.4 | 4.21 | 0.0640 | ±0.0020 |
| 23.9 | 5.77 | 0.0610 | ±0.0023 |
| 34.2 | 8.27 | 0.0326 | ±0.0011 |
| 52.3 | 12.64 | 0.0306 | ±0.0007 |
| 61.3 | 14.83 | 0.0342 | ±0.0010 |
| 65.2 | 15.76 | 0.0342 | ±0.0007 |
| 109.1 | 26.38 | 0.0282 | ±0.0009 |
| 122.0 | 29.50 | 0.0369 | ±0.0011 |
| 452.5 | 109.41 | 0.0260 | ±0.0006 |

Limits and warnings
The bars cover the sampling alone. Incoherent scattering, absorption, scattering by several phonons and the modes' widths are left out, as is which Q and E an instrument can reach.
With the force constants interpolated between the supercell's own wave vectors, ordering F2-2 has imaginary modes down to 0.07i THz, which are left out of any sum that meets them. They may be artefacts of that interpolation.
In ordering F2-1 48% of the rms force at 100 K isn't harmonic, so its values at that temperature and above are rough.
In ordering F2-2 49% of the rms force at 100 K isn't harmonic, so its values at that temperature and above are rough.
No separate long-range electric term is added to the phonons, so the splitting of longitudinal from transverse optical modes is missing at Γ and rough near it.
Ordinary hydrogen scatters mostly incoherently, so a measured spectrum would follow its own motion instead.

Wall time and hardware
The phonons, the pair distributions and the neutron spectra together, in the learned potential, for ordering F2-1 (48 atoms in the cell): 30 s on one H100 and 20 CPU cores, both shared with up to five other calculations.
The phonons, the pair distributions and the neutron spectra together, in the learned potential, for ordering F2-2 (48 atoms in the cell): 31 s on one H100 and 20 CPU cores, both shared with up to five other calculations.
